# Tests for magnetic moments: Sn2B2OF8

The nominal charges in Sn2B2OF8 are Sn +2, B +3, O -2 and F -1.

Our DFT code, spin-polarised r²SCAN, polymorph F1 (state S3), seeded moments: parallel (some lines and columns)
Crystal: 26 atoms, lattice volume = 346.915 Å³
Starting moments: Σ|m| = 26 μB on 26 of 26 sites
SCF iter   1: F=-38872.269109 eV  dr2=3.90e1  M=0.000 μB ∫|m|=2.862 μB
SCF iter   2: F=-38888.113022 eV  dr2=1.17e1  M=0.000 μB ∫|m|=1.996 μB
SCF iter   9: F=-38893.055698 eV  dr2=4.97e-5  M=0.000 μB ∫|m|=0.113 μB
SCF iter  17: F=-38893.056606 eV  dr2=8.37e-11  M=0.000 μB ∫|m|=0.000 μB
SCF converged after 17 iterations
Magnetization: 0.0000 μB (96.0000 up, 96.0000 down)
Absolute magnetization: 0.0000 μB (∫|ρ↑−ρ↓|, with the PAW one-centre terms)
E sigma→0 (E₀):  -38893.056606 eV

Our DFT code, spin-polarised r²SCAN, polymorph F1 (state S3), seeded moments: opposed 1 (some lines and columns)
Crystal: 26 atoms, lattice volume = 346.915 Å³
Starting moments: Σ|m| = 26 μB on 26 of 26 sites
SCF iter   1: F=-38870.927956 eV  dr2=3.95e1  M=0.000 μB ∫|m|=4.242 μB
SCF iter   2: F=-38887.627536 eV  dr2=1.16e1  M=0.000 μB ∫|m|=3.201 μB
SCF iter  10: F=-38893.056535 eV  dr2=3.01e-5  M=0.000 μB ∫|m|=0.028 μB
SCF iter  18: F=-38893.056606 eV  dr2=8.96e-12  M=0.000 μB ∫|m|=0.000 μB
SCF converged after 18 iterations
Magnetization: 0.0000 μB (96.0000 up, 96.0000 down)
Absolute magnetization: 0.0000 μB (∫|ρ↑−ρ↓|, with the PAW one-centre terms)
E sigma→0 (E₀):  -38893.056606 eV

Our DFT code, spin-polarised r²SCAN, polymorph F1 (state S3), seeded moments: opposed 2 (some lines and columns)
Crystal: 26 atoms, lattice volume = 346.915 Å³
Starting moments: Σ|m| = 26 μB on 26 of 26 sites
SCF iter   1: F=-38871.411284 eV  dr2=3.91e1  M=0.000 μB ∫|m|=3.852 μB
SCF iter   2: F=-38887.743778 eV  dr2=1.16e1  M=0.000 μB ∫|m|=2.950 μB
SCF iter  10: F=-38893.056495 eV  dr2=3.67e-5  M=0.000 μB ∫|m|=0.035 μB
SCF iter  19: F=-38893.056606 eV  dr2=4.95e-12  M=0.000 μB ∫|m|=0.000 μB
SCF converged after 19 iterations
Magnetization: 0.0000 μB (96.0000 up, 96.0000 down)
Absolute magnetization: 0.0000 μB (∫|ρ↑−ρ↓|, with the PAW one-centre terms)
E sigma→0 (E₀):  -38893.056606 eV

Our DFT code, spin-polarised r²SCAN, polymorph S1, seeded moments: parallel (some lines and columns)
Crystal: 13 atoms, lattice volume = 165.767 Å³
Starting moments: Σ|m| = 13 μB on 13 of 13 sites
SCF iter   1: F=-19436.711032 eV  dr2=1.88e1  M=0.000 μB ∫|m|=1.418 μB
SCF iter   2: F=-19444.137575 eV  dr2=5.72e0  M=0.000 μB ∫|m|=0.990 μB
SCF iter   9: F=-19446.527445 eV  dr2=1.61e-5  M=0.000 μB ∫|m|=0.055 μB
SCF iter  17: F=-19446.527877 eV  dr2=1.17e-11  M=0.000 μB ∫|m|=0.000 μB
SCF converged after 17 iterations
Magnetization: 0.0000 μB (48.0000 up, 48.0000 down)
Absolute magnetization: 0.0000 μB (∫|ρ↑−ρ↓|, with the PAW one-centre terms)
E sigma→0 (E₀):  -19446.527877 eV

Our DFT code, spin-polarised r²SCAN, polymorph S1, seeded moments: opposed 1 (some lines and columns)
Crystal: 13 atoms, lattice volume = 165.767 Å³
Starting moments: Σ|m| = 13 μB on 13 of 13 sites
SCF iter   1: F=-19436.141832 eV  dr2=1.89e1  M=0.000 μB ∫|m|=2.146 μB
SCF iter   2: F=-19443.890931 eV  dr2=5.71e0  M=0.000 μB ∫|m|=1.637 μB
SCF iter  10: F=-19446.527805 eV  dr2=1.86e-5  M=0.000 μB ∫|m|=0.021 μB
SCF iter  18: F=-19446.527877 eV  dr2=4.37e-12  M=0.000 μB ∫|m|=0.000 μB
SCF converged after 18 iterations
Magnetization: 0.0000 μB (48.0000 up, 48.0000 down)
Absolute magnetization: 0.0000 μB (∫|ρ↑−ρ↓|, with the PAW one-centre terms)
E sigma→0 (E₀):  -19446.527877 eV

Our DFT code, spin-polarised r²SCAN, polymorph S1, seeded moments: opposed 2 (some lines and columns)
Crystal: 13 atoms, lattice volume = 165.767 Å³
Starting moments: Σ|m| = 13 μB on 13 of 13 sites
SCF iter   1: F=-19436.275117 eV  dr2=1.88e1  M=0.000 μB ∫|m|=1.925 μB
SCF iter   2: F=-19443.945129 eV  dr2=5.71e0  M=0.000 μB ∫|m|=1.472 μB
SCF iter  10: F=-19446.527826 eV  dr2=1.34e-5  M=0.000 μB ∫|m|=0.017 μB
SCF iter  18: F=-19446.527877 eV  dr2=2.45e-12  M=0.000 μB ∫|m|=0.000 μB
SCF converged after 18 iterations
Magnetization: 0.0000 μB (48.0000 up, 48.0000 down)
Absolute magnetization: 0.0000 μB (∫|ρ↑−ρ↓|, with the PAW one-centre terms)
E sigma→0 (E₀):  -19446.527877 eV

Our DFT code, spin-polarised r²SCAN, polymorph S108, seeded moments: parallel (some lines and columns)
Crystal: 26 atoms, lattice volume = 368.928 Å³
Starting moments: Σ|m| = 26 μB on 26 of 26 sites
SCF iter   1: F=-38874.187319 eV  dr2=3.63e1  M=0.000 μB ∫|m|=2.844 μB
SCF iter   2: F=-38888.400319 eV  dr2=1.10e1  M=0.000 μB ∫|m|=1.995 μB
SCF iter   9: F=-38892.908900 eV  dr2=4.60e-5  M=0.000 μB ∫|m|=0.113 μB
SCF iter  17: F=-38892.909813 eV  dr2=5.03e-11  M=0.000 μB ∫|m|=0.000 μB
SCF converged after 17 iterations
Magnetization: 0.0000 μB (96.0000 up, 96.0000 down)
Absolute magnetization: 0.0000 μB (∫|ρ↑−ρ↓|, with the PAW one-centre terms)
E sigma→0 (E₀):  -38892.909813 eV

Our DFT code, spin-polarised r²SCAN, polymorph S108, seeded moments: opposed 1 (some lines and columns)
Crystal: 26 atoms, lattice volume = 368.928 Å³
Starting moments: Σ|m| = 26 μB on 26 of 26 sites
SCF iter   1: F=-38872.940914 eV  dr2=3.67e1  M=0.000 μB ∫|m|=4.426 μB
SCF iter   2: F=-38887.881108 eV  dr2=1.10e1  M=0.000 μB ∫|m|=3.377 μB
SCF iter  10: F=-38892.909667 eV  dr2=5.10e-5  M=0.000 μB ∫|m|=0.043 μB
SCF iter  18: F=-38892.909813 eV  dr2=8.89e-12  M=0.000 μB ∫|m|=0.000 μB
SCF converged after 18 iterations
Magnetization: 0.0000 μB (96.0000 up, 96.0000 down)
Absolute magnetization: 0.0000 μB (∫|ρ↑−ρ↓|, with the PAW one-centre terms)
E sigma→0 (E₀):  -38892.909813 eV

Our DFT code, spin-polarised r²SCAN, polymorph S108, seeded moments: opposed 2 (some lines and columns)
Crystal: 26 atoms, lattice volume = 368.928 Å³
Starting moments: Σ|m| = 26 μB on 26 of 26 sites
SCF iter   1: F=-38873.358971 eV  dr2=3.65e1  M=0.000 μB ∫|m|=3.826 μB
SCF iter   2: F=-38888.030565 eV  dr2=1.10e1  M=0.000 μB ∫|m|=2.903 μB
SCF iter  10: F=-38892.909698 eV  dr2=3.93e-5  M=0.000 μB ∫|m|=0.037 μB
SCF iter  19: F=-38892.909813 eV  dr2=2.80e-12  M=0.000 μB ∫|m|=0.000 μB
SCF converged after 19 iterations
Magnetization: 0.0000 μB (96.0000 up, 96.0000 down)
Absolute magnetization: 0.0000 μB (∫|ρ↑−ρ↓|, with the PAW one-centre terms)
E sigma→0 (E₀):  -38892.909813 eV

Our DFT code, spin-polarised r²SCAN, polymorph S11, seeded moments: parallel (some lines and columns)
Crystal: 52 atoms, lattice volume = 672.861 Å³
Starting moments: Σ|m| = 52 μB on 52 of 52 sites
SCF iter   1: F=-77746.384406 eV  dr2=7.55e1  M=0.000 μB ∫|m|=5.696 μB
SCF iter   2: F=-77776.289691 eV  dr2=2.30e1  M=0.000 μB ∫|m|=3.974 μB
SCF iter   9: F=-77785.933741 eV  dr2=7.97e-5  M=0.000 μB ∫|m|=0.222 μB
SCF iter  17: F=-77785.935504 eV  dr2=9.17e-11  M=0.000 μB ∫|m|=0.000 μB
SCF converged after 17 iterations
Magnetization: 0.0000 μB (192.0000 up, 192.0000 down)
Absolute magnetization: 0.0000 μB (∫|ρ↑−ρ↓|, with the PAW one-centre terms)
E sigma→0 (E₀):  -77785.935504 eV

Our DFT code, spin-polarised r²SCAN, polymorph S11, seeded moments: opposed 1 (some lines and columns)
Crystal: 52 atoms, lattice volume = 672.861 Å³
Starting moments: Σ|m| = 52 μB on 52 of 52 sites
SCF iter   1: F=-77744.254659 eV  dr2=7.60e1  M=0.000 μB ∫|m|=8.093 μB
SCF iter   2: F=-77775.418704 eV  dr2=2.30e1  M=0.000 μB ∫|m|=6.164 μB
SCF iter  10: F=-77785.935316 eV  dr2=7.14e-5  M=0.000 μB ∫|m|=0.066 μB
SCF iter  18: F=-77785.935504 eV  dr2=1.10e-11  M=0.000 μB ∫|m|=0.000 μB
SCF converged after 18 iterations
Magnetization: 0.0000 μB (192.0000 up, 192.0000 down)
Absolute magnetization: 0.0001 μB (∫|ρ↑−ρ↓|, with the PAW one-centre terms)
E sigma→0 (E₀):  -77785.935504 eV

Our DFT code, spin-polarised r²SCAN, polymorph S11, seeded moments: opposed 2 (some lines and columns)
Crystal: 52 atoms, lattice volume = 672.861 Å³
Starting moments: Σ|m| = 52 μB on 52 of 52 sites
SCF iter   1: F=-77744.414589 eV  dr2=7.61e1  M=0.000 μB ∫|m|=7.706 μB
SCF iter   2: F=-77775.549969 eV  dr2=2.30e1  M=0.000 μB ∫|m|=5.762 μB
SCF iter  10: F=-77785.935309 eV  dr2=6.22e-5  M=0.000 μB ∫|m|=0.066 μB
SCF iter  19: F=-77785.935504 eV  dr2=5.46e-12  M=0.000 μB ∫|m|=0.000 μB
SCF converged after 19 iterations
Magnetization: 0.0000 μB (192.0000 up, 192.0000 down)
Absolute magnetization: 0.0000 μB (∫|ρ↑−ρ↓|, with the PAW one-centre terms)
E sigma→0 (E₀):  -77785.935504 eV

Our DFT code, spin-polarised r²SCAN, polymorph S195, seeded moments: parallel (some lines and columns)
Crystal: 26 atoms, lattice volume = 369.161 Å³
Starting moments: Σ|m| = 26 μB on 26 of 26 sites
SCF iter   1: F=-38872.997223 eV  dr2=3.75e1  M=0.000 μB ∫|m|=2.863 μB
SCF iter   2: F=-38888.112575 eV  dr2=1.11e1  M=0.000 μB ∫|m|=2.003 μB
SCF iter   9: F=-38892.753029 eV  dr2=5.75e-5  M=0.000 μB ∫|m|=0.114 μB
SCF iter  17: F=-38892.753951 eV  dr2=1.15e-10  M=0.000 μB ∫|m|=0.000 μB
SCF converged after 17 iterations
Magnetization: 0.0000 μB (96.0000 up, 96.0000 down)
Absolute magnetization: 0.0000 μB (∫|ρ↑−ρ↓|, with the PAW one-centre terms)
E sigma→0 (E₀):  -38892.753951 eV

Our DFT code, spin-polarised r²SCAN, polymorph S195, seeded moments: opposed 1 (some lines and columns)
Crystal: 26 atoms, lattice volume = 369.161 Å³
Starting moments: Σ|m| = 26 μB on 26 of 26 sites
SCF iter   1: F=-38871.653995 eV  dr2=3.80e1  M=0.000 μB ∫|m|=4.486 μB
SCF iter   2: F=-38887.568325 eV  dr2=1.11e1  M=0.000 μB ∫|m|=3.438 μB
SCF iter  10: F=-38892.753739 eV  dr2=5.45e-5  M=0.000 μB ∫|m|=0.055 μB
SCF iter  19: F=-38892.753951 eV  dr2=3.55e-12  M=0.000 μB ∫|m|=0.000 μB
SCF converged after 19 iterations
Magnetization: 0.0000 μB (96.0000 up, 96.0000 down)
Absolute magnetization: 0.0000 μB (∫|ρ↑−ρ↓|, with the PAW one-centre terms)
E sigma→0 (E₀):  -38892.753951 eV

Our DFT code, spin-polarised r²SCAN, polymorph S195, seeded moments: opposed 2 (some lines and columns)
Crystal: 26 atoms, lattice volume = 369.161 Å³
Starting moments: Σ|m| = 26 μB on 26 of 26 sites
SCF iter   1: F=-38871.968446 eV  dr2=3.79e1  M=0.000 μB ∫|m|=3.926 μB
SCF iter   2: F=-38887.708418 eV  dr2=1.11e1  M=0.000 μB ∫|m|=2.962 μB
SCF iter  10: F=-38892.753772 eV  dr2=4.88e-5  M=0.000 μB ∫|m|=0.048 μB
SCF iter  19: F=-38892.753951 eV  dr2=2.92e-12  M=0.000 μB ∫|m|=0.000 μB
SCF converged after 19 iterations
Magnetization: 0.0000 μB (96.0000 up, 96.0000 down)
Absolute magnetization: 0.0000 μB (∫|ρ↑−ρ↓|, with the PAW one-centre terms)
E sigma→0 (E₀):  -38892.753951 eV

Our DFT code, spin-polarised r²SCAN, polymorph S2, seeded moments: parallel (some lines and columns)
Crystal: 26 atoms, lattice volume = 343.443 Å³
Starting moments: Σ|m| = 26 μB on 26 of 26 sites
SCF iter   1: F=-38872.803585 eV  dr2=3.86e1  M=0.000 μB ∫|m|=2.838 μB
SCF iter   2: F=-38888.023166 eV  dr2=1.19e1  M=0.000 μB ∫|m|=1.983 μB
SCF iter   9: F=-38893.066592 eV  dr2=5.21e-5  M=0.000 μB ∫|m|=0.111 μB
SCF iter  17: F=-38893.067471 eV  dr2=6.91e-11  M=0.000 μB ∫|m|=0.000 μB
SCF converged after 17 iterations
Magnetization: 0.0000 μB (96.0000 up, 96.0000 down)
Absolute magnetization: 0.0000 μB (∫|ρ↑−ρ↓|, with the PAW one-centre terms)
E sigma→0 (E₀):  -38893.067471 eV

Our DFT code, spin-polarised r²SCAN, polymorph S2, seeded moments: opposed 1 (some lines and columns)
Crystal: 26 atoms, lattice volume = 343.443 Å³
Starting moments: Σ|m| = 26 μB on 26 of 26 sites
SCF iter   1: F=-38871.591685 eV  dr2=3.90e1  M=0.000 μB ∫|m|=4.319 μB
SCF iter   2: F=-38887.529376 eV  dr2=1.19e1  M=0.000 μB ∫|m|=3.295 μB
SCF iter  10: F=-38893.067319 eV  dr2=4.08e-5  M=0.000 μB ∫|m|=0.044 μB
SCF iter  18: F=-38893.067471 eV  dr2=9.72e-12  M=0.000 μB ∫|m|=0.000 μB
SCF converged after 18 iterations
Magnetization: 0.0000 μB (96.0000 up, 96.0000 down)
Absolute magnetization: 0.0000 μB (∫|ρ↑−ρ↓|, with the PAW one-centre terms)
E sigma→0 (E₀):  -38893.067471 eV

Our DFT code, spin-polarised r²SCAN, polymorph S2, seeded moments: opposed 2 (some lines and columns)
Crystal: 26 atoms, lattice volume = 343.443 Å³
Starting moments: Σ|m| = 26 μB on 26 of 26 sites
SCF iter   1: F=-38871.744178 eV  dr2=3.90e1  M=0.000 μB ∫|m|=3.835 μB
SCF iter   2: F=-38887.622816 eV  dr2=1.19e1  M=0.000 μB ∫|m|=2.910 μB
SCF iter  10: F=-38893.067307 eV  dr2=3.65e-5  M=0.000 μB ∫|m|=0.046 μB
SCF iter  18: F=-38893.067471 eV  dr2=8.45e-12  M=0.000 μB ∫|m|=0.000 μB
SCF converged after 18 iterations
Magnetization: 0.0000 μB (96.0000 up, 96.0000 down)
Absolute magnetization: 0.0000 μB (∫|ρ↑−ρ↓|, with the PAW one-centre terms)
E sigma→0 (E₀):  -38893.067471 eV

Our DFT code, spin-polarised r²SCAN, polymorph S23, seeded moments: parallel (some lines and columns)
Crystal: 26 atoms, lattice volume = 345.766 Å³
Starting moments: Σ|m| = 26 μB on 26 of 26 sites
SCF iter   1: F=-38873.669130 eV  dr2=3.74e1  M=0.000 μB ∫|m|=2.882 μB
SCF iter   2: F=-38888.045707 eV  dr2=1.19e1  M=0.000 μB ∫|m|=2.008 μB
SCF iter   9: F=-38892.970444 eV  dr2=4.39e-5  M=0.000 μB ∫|m|=0.113 μB
SCF iter  17: F=-38892.971346 eV  dr2=3.78e-11  M=0.000 μB ∫|m|=0.000 μB
SCF converged after 17 iterations
Magnetization: 0.0000 μB (96.0000 up, 96.0000 down)
Absolute magnetization: 0.0000 μB (∫|ρ↑−ρ↓|, with the PAW one-centre terms)
E sigma→0 (E₀):  -38892.971346 eV

Our DFT code, spin-polarised r²SCAN, polymorph S23, seeded moments: opposed 1 (some lines and columns)
Crystal: 26 atoms, lattice volume = 345.766 Å³
Starting moments: Σ|m| = 26 μB on 26 of 26 sites
SCF iter   1: F=-38872.247049 eV  dr2=3.79e1  M=0.000 μB ∫|m|=4.507 μB
SCF iter   2: F=-38887.522660 eV  dr2=1.18e1  M=0.000 μB ∫|m|=3.382 μB
SCF iter  10: F=-38892.971179 eV  dr2=5.40e-5  M=0.000 μB ∫|m|=0.046 μB
SCF iter  18: F=-38892.971346 eV  dr2=5.64e-12  M=0.000 μB ∫|m|=0.000 μB
SCF converged after 18 iterations
Magnetization: 0.0000 μB (96.0000 up, 96.0000 down)
Absolute magnetization: 0.0000 μB (∫|ρ↑−ρ↓|, with the PAW one-centre terms)
E sigma→0 (E₀):  -38892.971346 eV

Our DFT code, spin-polarised r²SCAN, polymorph S23, seeded moments: opposed 2 (some lines and columns)
Crystal: 26 atoms, lattice volume = 345.766 Å³
Starting moments: Σ|m| = 26 μB on 26 of 26 sites
SCF iter   1: F=-38872.815939 eV  dr2=3.76e1  M=0.000 μB ∫|m|=3.806 μB
SCF iter   2: F=-38887.694349 eV  dr2=1.18e1  M=0.000 μB ∫|m|=2.870 μB
SCF iter  10: F=-38892.971238 eV  dr2=3.38e-5  M=0.000 μB ∫|m|=0.035 μB
SCF iter  18: F=-38892.971346 eV  dr2=4.01e-12  M=0.000 μB ∫|m|=0.000 μB
SCF converged after 18 iterations
Magnetization: 0.0000 μB (96.0000 up, 96.0000 down)
Absolute magnetization: 0.0000 μB (∫|ρ↑−ρ↓|, with the PAW one-centre terms)
E sigma→0 (E₀):  -38892.971346 eV

Our DFT code, spin-polarised r²SCAN, polymorph S278, seeded moments: parallel (some lines and columns)
Crystal: 13 atoms, lattice volume = 173.273 Å³
Starting moments: Σ|m| = 13 μB on 13 of 13 sites
SCF iter   1: F=-19433.984858 eV  dr2=2.26e1  M=0.000 μB ∫|m|=1.445 μB
SCF iter   2: F=-19443.472413 eV  dr2=6.62e0  M=0.000 μB ∫|m|=0.999 μB
SCF iter  10: F=-19446.319663 eV  dr2=1.23e-5  M=0.000 μB ∫|m|=0.017 μB
SCF iter  18: F=-19446.319706 eV  dr2=2.88e-12  M=0.000 μB ∫|m|=0.000 μB
SCF converged after 18 iterations
Magnetization: 0.0000 μB (48.0000 up, 48.0000 down)
Absolute magnetization: 0.0000 μB (∫|ρ↑−ρ↓|, with the PAW one-centre terms)
E sigma→0 (E₀):  -19446.319706 eV

Our DFT code, spin-polarised r²SCAN, polymorph S278, seeded moments: opposed 1 (some lines and columns)
Crystal: 13 atoms, lattice volume = 173.273 Å³
Starting moments: Σ|m| = 13 μB on 13 of 13 sites
SCF iter   1: F=-19433.418842 eV  dr2=2.27e1  M=0.000 μB ∫|m|=2.178 μB
SCF iter   2: F=-19443.226849 eV  dr2=6.60e0  M=0.000 μB ∫|m|=1.673 μB
SCF iter  10: F=-19446.319604 eV  dr2=2.26e-5  M=0.000 μB ∫|m|=0.025 μB
SCF iter  18: F=-19446.319706 eV  dr2=7.95e-12  M=0.000 μB ∫|m|=0.000 μB
SCF converged after 18 iterations
Magnetization: 0.0000 μB (48.0000 up, 48.0000 down)
Absolute magnetization: 0.0000 μB (∫|ρ↑−ρ↓|, with the PAW one-centre terms)
E sigma→0 (E₀):  -19446.319706 eV

Our DFT code, spin-polarised r²SCAN, polymorph S278, seeded moments: opposed 2 (some lines and columns)
Crystal: 13 atoms, lattice volume = 173.273 Å³
Starting moments: Σ|m| = 13 μB on 13 of 13 sites
SCF iter   1: F=-19433.363399 eV  dr2=2.29e1  M=0.000 μB ∫|m|=2.075 μB
SCF iter   2: F=-19443.257001 eV  dr2=6.60e0  M=0.000 μB ∫|m|=1.553 μB
SCF iter  10: F=-19446.319605 eV  dr2=2.13e-5  M=0.000 μB ∫|m|=0.027 μB
SCF iter  19: F=-19446.319706 eV  dr2=1.83e-12  M=0.000 μB ∫|m|=0.000 μB
SCF converged after 19 iterations
Magnetization: 0.0000 μB (48.0000 up, 48.0000 down)
Absolute magnetization: 0.0000 μB (∫|ρ↑−ρ↓|, with the PAW one-centre terms)
E sigma→0 (E₀):  -19446.319706 eV

Our DFT code, spin-polarised r²SCAN, polymorph S5, seeded moments: parallel (some lines and columns)
Crystal: 26 atoms, lattice volume = 328.636 Å³
Starting moments: Σ|m| = 26 μB on 26 of 26 sites
SCF iter   1: F=-38873.453396 eV  dr2=3.74e1  M=0.000 μB ∫|m|=2.836 μB
SCF iter   2: F=-38888.231858 eV  dr2=1.14e1  M=0.000 μB ∫|m|=1.980 μB
SCF iter   9: F=-38893.024143 eV  dr2=3.41e-5  M=0.000 μB ∫|m|=0.111 μB
SCF iter  17: F=-38893.025013 eV  dr2=2.79e-11  M=0.000 μB ∫|m|=0.000 μB
SCF converged after 17 iterations
Magnetization: 0.0000 μB (96.0000 up, 96.0000 down)
Absolute magnetization: 0.0000 μB (∫|ρ↑−ρ↓|, with the PAW one-centre terms)
E sigma→0 (E₀):  -38893.025013 eV

Our DFT code, spin-polarised r²SCAN, polymorph S5, seeded moments: opposed 1 (some lines and columns)
Crystal: 26 atoms, lattice volume = 328.636 Å³
Starting moments: Σ|m| = 26 μB on 26 of 26 sites
SCF iter   1: F=-38872.248956 eV  dr2=3.77e1  M=0.000 μB ∫|m|=4.350 μB
SCF iter   2: F=-38887.729408 eV  dr2=1.14e1  M=0.000 μB ∫|m|=3.312 μB
SCF iter  10: F=-38893.024845 eV  dr2=3.31e-5  M=0.000 μB ∫|m|=0.047 μB
SCF iter  18: F=-38893.025013 eV  dr2=4.40e-12  M=0.000 μB ∫|m|=0.000 μB
SCF converged after 18 iterations
Magnetization: 0.0000 μB (96.0000 up, 96.0000 down)
Absolute magnetization: 0.0000 μB (∫|ρ↑−ρ↓|, with the PAW one-centre terms)
E sigma→0 (E₀):  -38893.025013 eV

Our DFT code, spin-polarised r²SCAN, polymorph S5, seeded moments: opposed 2 (some lines and columns)
Crystal: 26 atoms, lattice volume = 328.636 Å³
Starting moments: Σ|m| = 26 μB on 26 of 26 sites
SCF iter   1: F=-38872.404769 eV  dr2=3.77e1  M=0.000 μB ∫|m|=3.718 μB
SCF iter   2: F=-38887.845614 eV  dr2=1.14e1  M=0.000 μB ∫|m|=2.803 μB
SCF iter  10: F=-38893.024900 eV  dr2=3.55e-5  M=0.000 μB ∫|m|=0.036 μB
SCF iter  18: F=-38893.025013 eV  dr2=4.95e-12  M=0.000 μB ∫|m|=0.000 μB
SCF converged after 18 iterations
Magnetization: 0.0000 μB (96.0000 up, 96.0000 down)
Absolute magnetization: 0.0000 μB (∫|ρ↑−ρ↓|, with the PAW one-centre terms)
E sigma→0 (E₀):  -38893.025013 eV

Our DFT code, spin-polarised r²SCAN, polymorph S6, seeded moments: parallel (some lines and columns)
Crystal: 13 atoms, lattice volume = 163.562 Å³
Starting moments: Σ|m| = 13 μB on 13 of 13 sites
SCF iter   1: F=-19436.756912 eV  dr2=1.86e1  M=0.000 μB ∫|m|=1.419 μB
SCF iter   2: F=-19444.124604 eV  dr2=5.68e0  M=0.000 μB ∫|m|=0.991 μB
SCF iter   9: F=-19446.504024 eV  dr2=1.77e-5  M=0.000 μB ∫|m|=0.055 μB
SCF iter  17: F=-19446.504462 eV  dr2=1.95e-11  M=0.000 μB ∫|m|=0.000 μB
SCF converged after 17 iterations
Magnetization: 0.0000 μB (48.0000 up, 48.0000 down)
Absolute magnetization: 0.0000 μB (∫|ρ↑−ρ↓|, with the PAW one-centre terms)
E sigma→0 (E₀):  -19446.504462 eV

Our DFT code, spin-polarised r²SCAN, polymorph S6, seeded moments: opposed 1 (some lines and columns)
Crystal: 13 atoms, lattice volume = 163.562 Å³
Starting moments: Σ|m| = 13 μB on 13 of 13 sites
SCF iter   1: F=-19436.142367 eV  dr2=1.88e1  M=0.000 μB ∫|m|=2.188 μB
SCF iter   2: F=-19443.870938 eV  dr2=5.67e0  M=0.000 μB ∫|m|=1.669 μB
SCF iter   9: F=-19446.503590 eV  dr2=2.56e-5  M=0.000 μB ∫|m|=0.079 μB
SCF iter  17: F=-19446.504462 eV  dr2=3.92e-11  M=0.000 μB ∫|m|=0.000 μB
SCF converged after 17 iterations
Magnetization: 0.0000 μB (48.0000 up, 48.0000 down)
Absolute magnetization: 0.0000 μB (∫|ρ↑−ρ↓|, with the PAW one-centre terms)
E sigma→0 (E₀):  -19446.504462 eV

Our DFT code, spin-polarised r²SCAN, polymorph S6, seeded moments: opposed 2 (some lines and columns)
Crystal: 13 atoms, lattice volume = 163.562 Å³
Starting moments: Σ|m| = 13 μB on 13 of 13 sites
SCF iter   1: F=-19436.344639 eV  dr2=1.87e1  M=0.000 μB ∫|m|=1.917 μB
SCF iter   2: F=-19443.942139 eV  dr2=5.66e0  M=0.000 μB ∫|m|=1.459 μB
SCF iter  10: F=-19446.504424 eV  dr2=1.53e-5  M=0.000 μB ∫|m|=0.013 μB
SCF iter  18: F=-19446.504462 eV  dr2=2.30e-12  M=0.000 μB ∫|m|=0.000 μB
SCF converged after 18 iterations
Magnetization: 0.0000 μB (48.0000 up, 48.0000 down)
Absolute magnetization: 0.0000 μB (∫|ρ↑−ρ↓|, with the PAW one-centre terms)
E sigma→0 (E₀):  -19446.504462 eV

Our DFT code, spin-polarised r²SCAN, polymorph S76, seeded moments: parallel (some lines and columns)
Crystal: 39 atoms, lattice volume = 518.995 Å³
Starting moments: Σ|m| = 39 μB on 39 of 39 sites
SCF iter   1: F=-58310.371219 eV  dr2=5.55e1  M=0.000 μB ∫|m|=4.273 μB
SCF iter   2: F=-58332.136641 eV  dr2=1.70e1  M=0.000 μB ∫|m|=2.992 μB
SCF iter   9: F=-58339.244364 eV  dr2=6.29e-5  M=0.000 μB ∫|m|=0.169 μB
SCF iter  17: F=-58339.245715 eV  dr2=6.96e-11  M=0.000 μB ∫|m|=0.000 μB
SCF converged after 17 iterations
Magnetization: 0.0000 μB (144.0000 up, 144.0000 down)
Absolute magnetization: 0.0000 μB (∫|ρ↑−ρ↓|, with the PAW one-centre terms)
E sigma→0 (E₀):  -58339.245715 eV

Our DFT code, spin-polarised r²SCAN, polymorph S76, seeded moments: opposed 1 (some lines and columns)
Crystal: 39 atoms, lattice volume = 518.995 Å³
Starting moments: Σ|m| = 39 μB on 39 of 39 sites
SCF iter   1: F=-58308.783539 eV  dr2=5.58e1  M=0.000 μB ∫|m|=6.371 μB
SCF iter   2: F=-58331.421464 eV  dr2=1.70e1  M=0.000 μB ∫|m|=4.873 μB
SCF iter  10: F=-58339.245507 eV  dr2=3.04e-5  M=0.000 μB ∫|m|=0.065 μB
SCF iter  18: F=-58339.245715 eV  dr2=9.38e-12  M=0.000 μB ∫|m|=0.000 μB
SCF converged after 18 iterations
Magnetization: 0.0000 μB (144.0000 up, 144.0000 down)
Absolute magnetization: 0.0001 μB (∫|ρ↑−ρ↓|, with the PAW one-centre terms)
E sigma→0 (E₀):  -58339.245715 eV

Our DFT code, spin-polarised r²SCAN, polymorph S76, seeded moments: opposed 2 (some lines and columns)
Crystal: 39 atoms, lattice volume = 518.995 Å³
Starting moments: Σ|m| = 39 μB on 39 of 39 sites
SCF iter   1: F=-58309.034427 eV  dr2=5.58e1  M=0.000 μB ∫|m|=5.551 μB
SCF iter   2: F=-58331.597394 eV  dr2=1.70e1  M=0.000 μB ∫|m|=4.211 μB
SCF iter  10: F=-58339.245589 eV  dr2=3.23e-5  M=0.000 μB ∫|m|=0.048 μB
SCF iter  19: F=-58339.245715 eV  dr2=4.93e-12  M=0.000 μB ∫|m|=0.000 μB
SCF converged after 19 iterations
Magnetization: 0.0000 μB (144.0000 up, 144.0000 down)
Absolute magnetization: 0.0000 μB (∫|ρ↑−ρ↓|, with the PAW one-centre terms)
E sigma→0 (E₀):  -58339.245715 eV

Our DFT code, spin-polarised r²SCAN, polymorph S9, seeded moments: parallel (some lines and columns)
Crystal: 52 atoms, lattice volume = 676.013 Å³
Starting moments: Σ|m| = 52 μB on 52 of 52 sites
SCF iter   1: F=-77746.368751 eV  dr2=7.57e1  M=0.000 μB ∫|m|=5.690 μB
SCF iter   2: F=-77776.320142 eV  dr2=2.31e1  M=0.000 μB ∫|m|=3.971 μB
SCF iter   9: F=-77785.973062 eV  dr2=7.68e-5  M=0.000 μB ∫|m|=0.222 μB
SCF iter  17: F=-77785.974816 eV  dr2=8.51e-11  M=0.000 μB ∫|m|=0.000 μB
SCF converged after 17 iterations
Magnetization: 0.0000 μB (192.0000 up, 192.0000 down)
Absolute magnetization: 0.0000 μB (∫|ρ↑−ρ↓|, with the PAW one-centre terms)
E sigma→0 (E₀):  -77785.974816 eV

Our DFT code, spin-polarised r²SCAN, polymorph S9, seeded moments: opposed 1 (some lines and columns)
Crystal: 52 atoms, lattice volume = 676.013 Å³
Starting moments: Σ|m| = 52 μB on 52 of 52 sites
SCF iter   1: F=-77744.253708 eV  dr2=7.62e1  M=0.000 μB ∫|m|=8.089 μB
SCF iter   2: F=-77775.448269 eV  dr2=2.30e1  M=0.000 μB ∫|m|=6.163 μB
SCF iter  10: F=-77785.974610 eV  dr2=7.72e-5  M=0.000 μB ∫|m|=0.069 μB
SCF iter  18: F=-77785.974816 eV  dr2=1.09e-11  M=0.000 μB ∫|m|=0.000 μB
SCF converged after 18 iterations
Magnetization: 0.0000 μB (192.0000 up, 192.0000 down)
Absolute magnetization: 0.0001 μB (∫|ρ↑−ρ↓|, with the PAW one-centre terms)
E sigma→0 (E₀):  -77785.974816 eV

Our DFT code, spin-polarised r²SCAN, polymorph S9, seeded moments: opposed 2 (some lines and columns)
Crystal: 52 atoms, lattice volume = 676.013 Å³
Starting moments: Σ|m| = 52 μB on 52 of 52 sites
SCF iter   1: F=-77744.409157 eV  dr2=7.63e1  M=0.000 μB ∫|m|=7.696 μB
SCF iter   2: F=-77775.579908 eV  dr2=2.30e1  M=0.000 μB ∫|m|=5.755 μB
SCF iter  10: F=-77785.974631 eV  dr2=6.24e-5  M=0.000 μB ∫|m|=0.064 μB
SCF iter  19: F=-77785.974816 eV  dr2=6.85e-12  M=0.000 μB ∫|m|=0.000 μB
SCF converged after 19 iterations
Magnetization: 0.0000 μB (192.0000 up, 192.0000 down)
Absolute magnetization: 0.0000 μB (∫|ρ↑−ρ↓|, with the PAW one-centre terms)
E sigma→0 (E₀):  -77785.974816 eV

Our DFT code, spin-polarised r²SCAN, polymorph S93, seeded moments: parallel (some lines and columns)
Crystal: 26 atoms, lattice volume = 354.191 Å³
Starting moments: Σ|m| = 26 μB on 26 of 26 sites
SCF iter   1: F=-38874.460563 eV  dr2=3.57e1  M=0.000 μB ∫|m|=2.829 μB
SCF iter   2: F=-38888.427427 eV  dr2=1.09e1  M=0.000 μB ∫|m|=1.986 μB
SCF iter   9: F=-38892.875989 eV  dr2=3.56e-5  M=0.000 μB ∫|m|=0.112 μB
SCF iter  17: F=-38892.876875 eV  dr2=3.34e-11  M=0.000 μB ∫|m|=0.000 μB
SCF converged after 17 iterations
Magnetization: 0.0000 μB (96.0000 up, 96.0000 down)
Absolute magnetization: 0.0000 μB (∫|ρ↑−ρ↓|, with the PAW one-centre terms)
E sigma→0 (E₀):  -38892.876875 eV

Our DFT code, spin-polarised r²SCAN, polymorph S93, seeded moments: opposed 1 (some lines and columns)
Crystal: 26 atoms, lattice volume = 354.191 Å³
Starting moments: Σ|m| = 26 μB on 26 of 26 sites
SCF iter   1: F=-38873.251440 eV  dr2=3.60e1  M=0.000 μB ∫|m|=4.246 μB
SCF iter   2: F=-38887.940341 eV  dr2=1.09e1  M=0.000 μB ∫|m|=3.227 μB
SCF iter  10: F=-38892.876694 eV  dr2=5.05e-5  M=0.000 μB ∫|m|=0.048 μB
SCF iter  18: F=-38892.876875 eV  dr2=7.29e-12  M=0.000 μB ∫|m|=0.000 μB
SCF converged after 18 iterations
Magnetization: 0.0000 μB (96.0000 up, 96.0000 down)
Absolute magnetization: 0.0000 μB (∫|ρ↑−ρ↓|, with the PAW one-centre terms)
E sigma→0 (E₀):  -38892.876875 eV

Our DFT code, spin-polarised r²SCAN, polymorph S93, seeded moments: opposed 2 (some lines and columns)
Crystal: 26 atoms, lattice volume = 354.191 Å³
Starting moments: Σ|m| = 26 μB on 26 of 26 sites
SCF iter   1: F=-38873.546791 eV  dr2=3.59e1  M=0.000 μB ∫|m|=3.796 μB
SCF iter   2: F=-38888.040980 eV  dr2=1.09e1  M=0.000 μB ∫|m|=2.901 μB
SCF iter  10: F=-38892.876747 eV  dr2=3.82e-5  M=0.000 μB ∫|m|=0.040 μB
SCF iter  19: F=-38892.876875 eV  dr2=3.10e-12  M=0.000 μB ∫|m|=0.000 μB
SCF converged after 19 iterations
Magnetization: 0.0000 μB (96.0000 up, 96.0000 down)
Absolute magnetization: 0.0000 μB (∫|ρ↑−ρ↓|, with the PAW one-centre terms)
E sigma→0 (E₀):  -38892.876875 eV
